# More states and competing phases in DFT: Mg5Sb4S2O9

DFT here is VASP in r²SCAN+rVV10.

S2, as DFT relaxed it:
P1; a 8.130, b 9.423, c 10.330, α 64.7, β 88.2, γ 65.0
Mg 0.001 0.041 0.322
Mg 0.679 0.535 0.075
Mg 0.287 0.133 0.445
Mg 0.096 0.877 0.648
Mg 0.534 0.736 0.723
Mg 0.961 0.613 0.825
Mg 0.694 0.996 0.566
Mg 0.306 0.598 0.953
Mg 0.074 0.398 0.156
Mg 0.548 0.256 0.244
Sb 0.833 0.875 0.944
Sb 0.379 0.463 0.696
Sb 0.806 0.288 0.961
Sb 0.368 0.995 0.826
Sb 0.821 0.337 0.452
Sb 0.426 0.983 0.227
Sb 0.850 0.721 0.469
Sb 0.327 0.547 0.311
S 0.069 0.842 0.182
S 0.376 0.742 0.519
S 0.136 0.428 0.594
S 0.412 0.245 0.025
O 0.051 0.119 0.499
O 0.454 0.014 0.640
O 0.769 0.706 0.657
O 0.848 0.457 0.251
O 0.196 0.608 0.773
O 0.285 0.837 0.810
O 0.628 0.789 0.928
O 0.573 0.512 0.893
O 0.918 0.428 0.982
O 0.038 0.640 0.003
O 0.447 0.536 0.139
O 0.781 0.223 0.164
O 0.869 0.913 0.744
O 0.188 0.126 0.261
O 0.268 0.367 0.300
O 0.666 0.234 0.427
O 0.541 0.022 0.372
O 0.932 0.883 0.485
Mg has 5 or 6 S/O at 1.95–2.81 Å; Sb has 3 S/O at 1.95–2.53 Å.

The relaxation of S2 on the coarser k-mesh, printed by the script:
step   energy/eV  volume/Å³  force/(eV/Å)  pressure/GPa  cycles
   1  -457.71332    638.903        0.6993         1.125       9
   2  -457.68707    627.071        0.7082         1.877      12
   3  -457.77625    639.323        0.1275        -0.039      13
   4  -457.76957      636.8        0.1305        -0.001      12
   5  -457.78038    637.607        0.0542         0.039      10
   6  -457.78054     637.46        0.0637         0.048      12
   7  -457.78213    637.815        0.0191         0.038      11

VASP's OSZICAR for S2, on the final 3×3×3 k-mesh:
       N       E                     dE             d eps       ncg     rms          rms(c)
DAV:   1    -0.458061631737E+03   -0.45806E+03   -0.12693E+01  9520   0.283E+01    0.432E+00
DAV:   2    -0.457774911446E+03    0.28672E+00   -0.87882E-01 10008   0.133E+01    0.216E+00
DAV:   3    -0.457791467871E+03   -0.16556E-01   -0.30571E-01 10272   0.334E+00    0.123E+00
DAV:   4    -0.457787362700E+03    0.41052E-02   -0.52742E-02 10304   0.260E+00    0.620E-01
DAV:   5    -0.457785100656E+03    0.22620E-02   -0.11029E-02 10192   0.133E+00    0.112E-01
DAV:   6    -0.457785062738E+03    0.37919E-04   -0.22260E-03  9752   0.511E-01    0.500E-02
DAV:   7    -0.457785068278E+03   -0.55405E-05   -0.47085E-04  9936   0.151E-01    0.251E-02
DAV:   8    -0.457785058812E+03    0.94666E-05   -0.97773E-06  4272   0.794E-02
   1 F= -.45778506E+03 E0= -.45778506E+03  d E =-.305040E-25

S4, as DFT relaxed it:
P1; a 8.091, b 8.461, c 10.542, α 96.8, β 109.0, γ 99.6
Mg 0.990 0.500 0.000
Mg 0.767 0.496 0.695
Mg 0.389 0.540 0.599
Mg 0.159 0.414 0.773
Mg 0.578 0.419 0.882
Mg 0.985 0.540 0.495
Mg 0.770 0.538 0.194
Mg 0.404 0.587 0.104
Mg 0.214 0.533 0.296
Mg 0.569 0.420 0.393
Sb 0.673 0.783 0.933
Sb 0.337 0.175 0.564
Sb 0.829 0.136 0.792
Sb 0.201 0.773 0.814
Sb 0.662 0.779 0.452
Sb 0.324 0.237 0.059
Sb 0.929 0.248 0.283
Sb 0.155 0.877 0.201
S 0.892 0.228 0.603
S 0.513 0.993 0.701
S 0.051 0.774 0.374
S 0.453 0.022 0.324
O 0.024 0.603 0.837
O 0.788 0.604 0.541
O 0.420 0.705 0.944
O 0.201 0.607 0.668
O 0.609 0.618 0.769
O 0.778 0.349 0.846
O 0.349 0.329 0.730
O 0.173 0.375 0.957
O 0.519 0.355 0.556
O 0.782 0.621 0.027
O 0.444 0.631 0.449
O 0.204 0.662 0.143
O 0.620 0.661 0.268
O 0.958 0.402 0.162
O 0.777 0.383 0.332
O 0.347 0.377 0.226
O 0.137 0.401 0.430
O 0.527 0.394 0.049
Mg has 5 or 6 S/O at 1.94–2.82 Å; Sb has 3 S/O at 1.94–2.53 Å.

The relaxation of S4 on the coarser k-mesh, printed by the script:
step   energy/eV  volume/Å³  force/(eV/Å)  pressure/GPa  cycles
   1  -457.67881     660.16        0.6997          1.07      12
   2   -457.6533    649.957        0.7374         1.495      12
   3  -457.73655    659.845        0.0405         0.057      12
   4  -457.73687     660.99        0.0184         0.017      10

VASP's OSZICAR for S4, on the final 3×3×3 k-mesh:
       N       E                     dE             d eps       ncg     rms          rms(c)
DAV:   1    -0.458859226627E+03   -0.45886E+03   -0.14658E+01  9616   0.397E+01    0.635E+00
DAV:   2    -0.457753616242E+03    0.11056E+01   -0.19658E+00  9480   0.220E+01    0.228E+00
DAV:   3    -0.457769201496E+03   -0.15585E-01   -0.87382E-01 10272   0.592E+00    0.163E+00
DAV:   4    -0.457749731623E+03    0.19470E-01   -0.16111E-01 10240   0.449E+00    0.749E-01
DAV:   5    -0.457738230437E+03    0.11501E-01   -0.32322E-02  9984   0.234E+00    0.203E-01
DAV:   6    -0.457738673965E+03   -0.44353E-03   -0.72265E-03 10016   0.795E-01    0.999E-02
DAV:   7    -0.457738732244E+03   -0.58279E-04   -0.16318E-03 10072   0.324E-01    0.548E-02
DAV:   8    -0.457738691260E+03    0.40984E-04   -0.14539E-04  7744   0.136E-01    0.265E-02
DAV:   9    -0.457738698442E+03   -0.71820E-05   -0.31868E-05  5000   0.910E-02
   1 F= -.45773870E+03 E0= -.45773870E+03  d E =-.272625E-29

S5, as DFT relaxed it:
P1; a 7.957, b 8.031, c 10.904, α 97.1, β 107.2, γ 101.2
Mg 0.310 0.471 0.456
Mg 0.106 0.486 0.148
Mg 0.770 0.599 0.050
Mg 0.542 0.467 0.243
Mg 0.903 0.403 0.339
Mg 0.303 0.435 0.959
Mg 0.090 0.514 0.639
Mg 0.719 0.569 0.539
Mg 0.525 0.495 0.740
Mg 0.860 0.373 0.825
Sb 0.005 0.770 0.385
Sb 0.663 0.168 0.025
Sb 0.196 0.147 0.213
Sb 0.417 0.789 0.115
Sb 0.972 0.801 0.852
Sb 0.629 0.198 0.494
Sb 0.206 0.194 0.709
Sb 0.464 0.857 0.646
S 0.398 0.725 0.320
S 0.875 0.974 0.107
S 0.381 0.742 0.818
S 0.784 0.009 0.756
O 0.184 0.618 0.018
O 0.778 0.619 0.382
O 0.539 0.595 0.089
O 0.960 0.620 0.218
O 0.266 0.319 0.109
O 0.109 0.332 0.293
O 0.675 0.293 0.194
O 0.498 0.363 0.401
O 0.849 0.360 0.006
O 0.129 0.610 0.480
O 0.784 0.613 0.873
O 0.526 0.639 0.596
O 0.943 0.668 0.684
O 0.263 0.363 0.604
O 0.087 0.357 0.787
O 0.657 0.345 0.660
O 0.431 0.325 0.850
O 0.861 0.340 0.500
Mg has 4 to 6 S/O at 1.94–2.82 Å; Sb has 3 S/O at 1.93–2.58 Å.

The relaxation of S5 on the coarser k-mesh, printed by the script:
step   energy/eV  volume/Å³  force/(eV/Å)  pressure/GPa  cycles
   1   -457.6756    643.101        0.7241         1.055      12
   2  -457.65853    630.835        0.7349         1.806      12
   3  -457.73786    640.613        0.0525         0.099      12
   4  -457.73533    641.107        0.0664        -0.081      11
   5  -457.74001    640.742        0.0154        -0.007      12

VASP's OSZICAR for S5, on the final 3×3×3 k-mesh:
       N       E                     dE             d eps       ncg     rms          rms(c)
DAV:   1    -0.470118414891E+03   -0.47012E+03   -0.81384E+01  9960   0.897E+01    0.213E+01
DAV:   2    -0.457252669852E+03    0.12866E+02   -0.31688E+01  9752   0.770E+01    0.490E+00
DAV:   3    -0.457884623089E+03   -0.63195E+00   -0.10307E+01 10232   0.158E+01    0.377E+00
DAV:   4    -0.457740111850E+03    0.14451E+00   -0.79862E-01  9896   0.102E+01    0.162E+00
DAV:   5    -0.457739568116E+03    0.54373E-03   -0.11261E-01 10280   0.329E+00    0.772E-01
DAV:   6    -0.457740602781E+03   -0.10347E-02   -0.49843E-02 10160   0.217E+00    0.240E-01
DAV:   7    -0.457740529357E+03    0.73424E-04   -0.58126E-03  9752   0.809E-01    0.879E-02
DAV:   8    -0.457740543041E+03   -0.13684E-04   -0.63757E-04  9664   0.327E-01    0.475E-02
DAV:   9    -0.457740501000E+03    0.42041E-04   -0.10585E-04  6448   0.188E-01    0.175E-02
DAV:  10    -0.457740511821E+03   -0.10821E-04   -0.14058E-04  6944   0.922E-02    0.140E-02
DAV:  11    -0.457740509379E+03    0.24415E-05   -0.79185E-06  4256   0.572E-02
   1 F= -.45774051E+03 E0= -.45774051E+03  d E =-.308064E-13

S6, as DFT relaxed it:
P1; a 7.988, b 8.018, c 10.779, α 96.9, β 107.1, γ 100.9
Mg 0.318 0.489 0.442
Mg 0.103 0.472 0.144
Mg 0.761 0.588 0.054
Mg 0.505 0.433 0.230
Mg 0.915 0.410 0.333
Mg 0.297 0.438 0.951
Mg 0.100 0.527 0.639
Mg 0.732 0.576 0.552
Mg 0.525 0.497 0.737
Mg 0.859 0.369 0.825
Sb 0.051 0.799 0.376
Sb 0.659 0.162 0.028
Sb 0.181 0.130 0.204
Sb 0.420 0.760 0.158
Sb 0.984 0.796 0.870
Sb 0.639 0.208 0.490
Sb 0.206 0.198 0.700
Sb 0.481 0.868 0.656
S 0.761 0.777 0.399
S 0.863 0.964 0.114
S 0.389 0.748 0.825
S 0.794 0.014 0.770
O 0.354 0.610 0.276
O 0.184 0.620 0.022
O 0.530 0.578 0.091
O 0.957 0.607 0.221
O 0.248 0.293 0.092
O 0.108 0.320 0.291
O 0.677 0.295 0.200
O 0.500 0.364 0.400
O 0.844 0.351 0.008
O 0.129 0.618 0.474
O 0.786 0.609 0.879
O 0.529 0.646 0.594
O 0.955 0.669 0.699
O 0.265 0.373 0.598
O 0.085 0.359 0.780
O 0.660 0.349 0.658
O 0.429 0.324 0.845
O 0.857 0.377 0.495
Mg has 4 to 6 S/O at 1.94–2.75 Å; Sb has 3 S/O at 1.92–2.64 Å.

The relaxation of S6 on the coarser k-mesh, printed by the script:
step   energy/eV  volume/Å³  force/(eV/Å)  pressure/GPa  cycles
   1  -457.68154    639.843         0.687         1.069      11
   2  -457.66529    627.663        0.7145         1.771      12
   3  -457.74362    636.745        0.0762         0.084      12
   4  -457.73575    637.404        0.1794        -0.138      11
   5  -457.74632    635.839        0.0523         0.076      11
   6  -457.74678    636.661        0.0508        -0.025      11
   7  -457.74731    636.232         0.012         0.033      11

VASP's OSZICAR for S6, on the final 3×3×3 k-mesh:
       N       E                     dE             d eps       ncg     rms          rms(c)
DAV:   1    -0.470513882707E+03   -0.47051E+03   -0.81792E+01  9800   0.867E+01    0.216E+01
DAV:   2    -0.457260378213E+03    0.13254E+02   -0.32200E+01  9784   0.807E+01    0.495E+00
DAV:   3    -0.457891882295E+03   -0.63150E+00   -0.10406E+01 10088   0.159E+01    0.378E+00
DAV:   4    -0.457749066200E+03    0.14282E+00   -0.81774E-01  9768   0.101E+01    0.164E+00
DAV:   5    -0.457747437831E+03    0.16284E-02   -0.11201E-01 10192   0.339E+00    0.796E-01
DAV:   6    -0.457747589269E+03   -0.15144E-03   -0.53656E-02 10176   0.231E+00    0.245E-01
DAV:   7    -0.457747688521E+03   -0.99252E-04   -0.67770E-03  9784   0.845E-01    0.984E-02
DAV:   8    -0.457747671961E+03    0.16560E-04   -0.74844E-04  9616   0.363E-01    0.625E-02
DAV:   9    -0.457747634760E+03    0.37201E-04   -0.34556E-04  8592   0.207E-01    0.256E-02
DAV:  10    -0.457747627430E+03    0.73294E-05   -0.31092E-05  5064   0.103E-01
   1 F= -.45774763E+03 E0= -.45774763E+03  d E =-.118237E-19

S7, as DFT relaxed it:
P1; a 7.987, b 8.014, c 10.786, α 96.9, β 107.1, γ 101.0
Mg 0.320 0.506 0.444
Mg 0.106 0.488 0.146
Mg 0.764 0.605 0.056
Mg 0.508 0.450 0.232
Mg 0.918 0.426 0.336
Mg 0.299 0.454 0.953
Mg 0.102 0.544 0.641
Mg 0.734 0.592 0.555
Mg 0.527 0.513 0.740
Mg 0.861 0.384 0.827
Sb 0.054 0.815 0.378
Sb 0.661 0.178 0.031
Sb 0.183 0.146 0.206
Sb 0.422 0.776 0.160
Sb 0.987 0.812 0.872
Sb 0.641 0.224 0.492
Sb 0.208 0.214 0.702
Sb 0.483 0.884 0.659
S 0.763 0.791 0.400
S 0.866 0.979 0.116
S 0.392 0.763 0.828
S 0.797 0.030 0.773
O 0.356 0.627 0.278
O 0.187 0.636 0.025
O 0.533 0.594 0.093
O 0.960 0.624 0.223
O 0.250 0.309 0.094
O 0.111 0.336 0.293
O 0.680 0.310 0.202
O 0.502 0.381 0.402
O 0.846 0.367 0.010
O 0.132 0.634 0.477
O 0.789 0.625 0.881
O 0.531 0.662 0.596
O 0.957 0.686 0.700
O 0.267 0.389 0.600
O 0.087 0.375 0.782
O 0.662 0.365 0.661
O 0.431 0.340 0.847
O 0.859 0.393 0.497
Mg has 4 to 6 S/O at 1.94–2.74 Å; Sb has 3 S/O at 1.92–2.65 Å.

The relaxation of S7 on the coarser k-mesh, printed by the script:
step   energy/eV  volume/Å³  force/(eV/Å)  pressure/GPa  cycles
   1  -457.65033    646.765        0.6986         1.042      12
   2  -457.64576    636.736         0.722         1.497      12
   3  -457.71729    641.756        0.0743         0.106      12
   4  -457.72408    639.893        0.1234        -0.018      12
   5  -457.72988    635.802        0.3707        -0.143      14
   6  -457.73888    637.372        0.1895        -0.126      11
   7  -457.73936    639.267        0.1957        -0.032      10
   8  -457.73978    637.909         0.107        -0.082      11
   9  -457.74439    636.708        0.0574         0.051      11
  10  -457.74668    636.233         0.034         -0.03      10

VASP's OSZICAR for S7, on the final 3×3×3 k-mesh:
       N       E                     dE             d eps       ncg     rms          rms(c)
DAV:   1    -0.470372807393E+03   -0.47037E+03   -0.81770E+01  9840   0.851E+01    0.215E+01
DAV:   2    -0.457250656611E+03    0.13122E+02   -0.32071E+01  9744   0.783E+01    0.490E+00
DAV:   3    -0.457890156408E+03   -0.63950E+00   -0.10357E+01 10184   0.155E+01    0.376E+00
DAV:   4    -0.457747690035E+03    0.14247E+00   -0.79641E-01  9840   0.994E+00    0.165E+00
DAV:   5    -0.457746437062E+03    0.12530E-02   -0.11197E-01 10000   0.325E+00    0.782E-01
DAV:   6    -0.457747022622E+03   -0.58556E-03   -0.53140E-02 10184   0.233E+00    0.256E-01
DAV:   7    -0.457746940231E+03    0.82390E-04   -0.71480E-03  9880   0.889E-01    0.101E-01
DAV:   8    -0.457746927301E+03    0.12930E-04   -0.85372E-04  9592   0.388E-01    0.645E-02
DAV:   9    -0.457746892770E+03    0.34531E-04   -0.39771E-04  9144   0.219E-01    0.273E-02
DAV:  10    -0.457746882718E+03    0.10052E-04   -0.40547E-05  5376   0.109E-01
   1 F= -.45774688E+03 E0= -.45774688E+03  d E =-.780014E-26

S8, as DFT relaxed it:
P1; a 5.277, b 8.031, c 16.018, α 81.1, β 82.1, γ 72.0
Mg 0.530 0.906 0.691
Mg 0.844 0.077 0.784
Mg 0.715 0.483 0.756
Mg 0.091 0.701 0.737
Mg 0.317 0.326 0.713
Mg 0.434 0.341 0.184
Mg 0.800 0.549 0.298
Mg 0.630 0.949 0.277
Mg 0.994 0.175 0.269
Mg 0.228 0.751 0.236
Sb 0.517 0.785 0.904
Sb 0.681 0.605 0.573
Sb 0.964 0.129 0.604
Sb 0.273 0.400 0.899
Sb 0.380 0.303 0.403
Sb 0.878 0.055 0.080
Sb 0.834 0.601 0.119
Sb 0.166 0.758 0.417
S 0.509 0.911 0.517
S 0.154 0.056 0.892
S 0.681 0.365 0.024
S 0.329 0.999 0.130
O 0.389 0.638 0.837
O 0.561 0.291 0.814
O 0.414 0.547 0.664
O 0.617 0.128 0.670
O 0.729 0.857 0.802
O 0.805 0.682 0.667
O 0.047 0.474 0.802
O 0.989 0.293 0.680
O 0.139 0.941 0.695
O 0.337 0.175 0.314
O 0.484 0.750 0.335
O 0.522 0.560 0.193
O 0.722 0.329 0.352
O 0.745 0.134 0.195
O 0.973 0.925 0.329
O 0.137 0.550 0.355
O 0.875 0.748 0.207
O 0.045 0.405 0.196
Mg has 4 to 6 S/O at 1.94–2.73 Å; Sb has 3 S/O at 1.94–2.50 Å.

The relaxation of S8 on the coarser k-mesh, printed by the script:
step   energy/eV  volume/Å³  force/(eV/Å)  pressure/GPa  cycles
   1  -457.63734    638.886        0.7071         1.124      13
   2  -457.63114    629.467        0.7098         1.601      11
   3   -457.7093    636.294        0.0764         0.084      12
   4  -457.71055    635.762        0.0566             0      12
   5  -457.71225    634.886        0.0189         0.003      10

VASP's OSZICAR for S8, on the final 5×3×2 k-mesh:
       N       E                     dE             d eps       ncg     rms          rms(c)
DAV:   1    -0.458551692391E+03   -0.45855E+03   -0.14783E+01 11176   0.355E+01    0.606E+00
DAV:   2    -0.457700856788E+03    0.85084E+00   -0.16818E+00 10928   0.200E+01    0.234E+00
DAV:   3    -0.457739563519E+03   -0.38707E-01   -0.68627E-01 11696   0.467E+00    0.153E+00
DAV:   4    -0.457729109132E+03    0.10454E-01   -0.11406E-01 11648   0.358E+00    0.769E-01
DAV:   5    -0.457723051328E+03    0.60578E-02   -0.21181E-02 11496   0.185E+00    0.152E-01
DAV:   6    -0.457723212386E+03   -0.16106E-03   -0.38974E-03 11128   0.706E-01    0.793E-02
DAV:   7    -0.457723225929E+03   -0.13543E-04   -0.99956E-04 11032   0.255E-01    0.398E-02
DAV:   8    -0.457723207530E+03    0.18400E-04   -0.49517E-05  6824   0.103E-01    0.200E-02
DAV:   9    -0.457723204091E+03    0.34389E-05   -0.26886E-05  5336   0.730E-02
   1 F= -.45772320E+03 E0= -.45772320E+03  d E =-.350205E-14

S15, as DFT relaxed it:
P1; a 5.335, b 8.009, c 15.716, α 79.8, β 82.2, γ 71.6
Mg 0.461 0.884 0.675
Mg 0.843 0.045 0.800
Mg 0.701 0.448 0.770
Mg 0.030 0.684 0.753
Mg 0.271 0.228 0.758
Mg 0.442 0.375 0.181
Mg 0.820 0.581 0.295
Mg 0.651 0.980 0.273
Mg 0.009 0.208 0.264
Mg 0.242 0.784 0.231
Sb 0.425 0.806 0.906
Sb 0.773 0.592 0.567
Sb 0.870 0.124 0.615
Sb 0.263 0.407 0.913
Sb 0.400 0.327 0.400
Sb 0.887 0.093 0.071
Sb 0.839 0.642 0.110
Sb 0.193 0.790 0.415
S 0.572 0.908 0.512
S 0.378 0.499 0.616
S 0.681 0.406 0.015
S 0.339 0.041 0.117
O 0.367 0.623 0.836
O 0.543 0.258 0.838
O 0.575 0.078 0.694
O 0.758 0.818 0.843
O 0.749 0.660 0.686
O 0.039 0.439 0.815
O 0.197 0.015 0.841
O 0.938 0.253 0.702
O 0.087 0.908 0.688
O 0.357 0.208 0.306
O 0.503 0.781 0.329
O 0.533 0.596 0.186
O 0.738 0.358 0.347
O 0.760 0.168 0.187
O 0.998 0.956 0.321
O 0.158 0.580 0.352
O 0.890 0.786 0.198
O 0.055 0.441 0.189
Mg has 4 to 6 S/O at 1.92–2.76 Å; Sb has 3 S/O at 1.94–2.50 Å.

The relaxation of S15 on the coarser k-mesh, printed by the script:
step   energy/eV  volume/Å³  force/(eV/Å)  pressure/GPa  cycles
   1  -457.61974    627.381        0.7035         1.135      10
   2  -457.60565    617.102        0.6906         1.834      11
   3  -457.68703    626.134        0.0518         0.032      13
   4  -457.68826    624.793        0.0307         0.054      12

VASP's OSZICAR for S15, on the final 5×3×2 k-mesh:
       N       E                     dE             d eps       ncg     rms          rms(c)
DAV:   1    -0.458600319282E+03   -0.45860E+03   -0.14664E+01 11120   0.418E+01    0.595E+00
DAV:   2    -0.457691791713E+03    0.90853E+00   -0.18186E+00 11000   0.229E+01    0.234E+00
DAV:   3    -0.457718530326E+03   -0.26739E-01   -0.72695E-01 11704   0.537E+00    0.167E+00
DAV:   4    -0.457706068667E+03    0.12462E-01   -0.13959E-01 11656   0.432E+00    0.820E-01
DAV:   5    -0.457696710015E+03    0.93587E-02   -0.28172E-02 11504   0.249E+00    0.189E-01
DAV:   6    -0.457696871780E+03   -0.16176E-03   -0.69006E-03 11168   0.888E-01    0.872E-02
DAV:   7    -0.457696922032E+03   -0.50251E-04   -0.14323E-03 11392   0.348E-01    0.581E-02
DAV:   8    -0.457696879837E+03    0.42195E-04   -0.80276E-05  7616   0.121E-01    0.272E-02
DAV:   9    -0.457696878513E+03    0.13236E-05   -0.74896E-05  6424   0.806E-02
   1 F= -.45769688E+03 E0= -.45769688E+03  d E =-.980334E-27

S17, as DFT relaxed it:
P1; a 5.383, b 8.039, c 8.075, α 107.1, β 109.4, γ 92.5
Mg 0.141 0.468 0.183
Mg 0.718 0.363 0.344
Mg 0.901 0.480 0.746
Mg 0.472 0.514 0.971
Mg 0.337 0.565 0.593
Sb 0.270 0.193 0.494
Sb 0.941 0.802 0.072
Sb 0.775 0.786 0.466
Sb 0.386 0.104 0.933
S 0.781 0.196 0.878
S 0.570 0.012 0.206
O 0.428 0.349 0.107
O 0.078 0.338 0.345
O 0.220 0.369 0.709
O 0.580 0.358 0.536
O 0.822 0.651 0.212
O 0.428 0.656 0.411
O 0.641 0.651 0.848
O 0.144 0.604 0.007
O 0.965 0.619 0.576
Mg has 5 or 6 S/O at 1.94–2.81 Å; Sb has 3 S/O at 1.94–2.44 Å.

The relaxation of S17 on the coarser k-mesh, printed by the script:
step   energy/eV  volume/Å³  force/(eV/Å)  pressure/GPa  cycles
   1  -228.81832    312.229         0.701         1.136      10
   2  -228.80034     306.21        0.7764         1.841      12
   3  -228.84973    310.978        0.0808         0.096      12
   4  -228.85009    311.614        0.0455        -0.084      10
   5  -228.85119    311.007        0.0242          0.04      12
   6  -228.85121    310.924        0.0283         0.062      11
   7  -228.85136    311.104        0.0077         0.016      14

VASP's OSZICAR for S17, on the final 5×3×3 k-mesh:
       N       E                     dE             d eps       ncg     rms          rms(c)
DAV:   1    -0.229351973628E+03   -0.22935E+03   -0.60798E+00  8280   0.365E+01    0.459E+00
DAV:   2    -0.228834128409E+03    0.51785E+00   -0.13552E+00  8408   0.259E+01    0.125E+00
DAV:   3    -0.228855426740E+03   -0.21298E-01   -0.45709E-01  8648   0.610E+00    0.110E+00
DAV:   4    -0.228851073443E+03    0.43533E-02   -0.34420E-02  8344   0.236E+00    0.822E-01
DAV:   5    -0.228852746241E+03   -0.16728E-02   -0.76894E-03  8648   0.170E+00    0.230E-01
DAV:   6    -0.228851926622E+03    0.81962E-03   -0.58191E-03  8528   0.140E+00    0.858E-02
DAV:   7    -0.228851842526E+03    0.84097E-04   -0.98720E-04  8448   0.286E-01    0.395E-02
DAV:   8    -0.228851854881E+03   -0.12355E-04   -0.73491E-05  7168   0.146E-01    0.353E-02
DAV:   9    -0.228851814471E+03    0.40410E-04   -0.13361E-04  6992   0.126E-01    0.134E-02
DAV:  10    -0.228851820855E+03   -0.63843E-05   -0.51844E-06  3712   0.556E-02    0.543E-03
DAV:  11    -0.228851818429E+03    0.24261E-05   -0.37411E-06  3680   0.591E-02
   1 F= -.22885182E+03 E0= -.22885182E+03  d E =-.163025E-29

S51, as DFT relaxed it:
P1; a 5.324, b 8.238, c 8.267, α 105.4, β 96.8, γ 108.8
Mg 0.216 0.381 0.515
Mg 0.691 0.278 0.616
Mg 0.371 0.769 0.418
Mg 0.779 0.598 0.483
Mg 0.037 0.002 0.503
Sb 0.293 0.262 0.908
Sb 0.300 0.743 0.773
Sb 0.547 0.120 0.242
Sb 0.812 0.700 0.117
S 0.801 0.109 0.800
S 0.987 0.492 0.208
O 0.444 0.532 0.968
O 0.479 0.645 0.593
O 0.709 0.767 0.342
O 0.865 0.164 0.424
O 0.989 0.509 0.657
O 0.138 0.824 0.596
O 0.328 0.245 0.669
O 0.295 0.961 0.343
O 0.505 0.333 0.398
Mg has 5 or 6 S/O at 1.96–2.70 Å; Sb has 3 S/O at 1.98–2.45 Å.

The relaxation of S51 on the coarser k-mesh, printed by the script:
step   energy/eV  volume/Å³  force/(eV/Å)  pressure/GPa  cycles
   1  -228.70686    324.632         0.678         1.083      11
   2  -228.70147    318.165        0.6546         1.643      12
   3  -228.74022    322.519        0.0692         0.049      12
   4  -228.74077    321.907         0.071        -0.056      11
   5  -228.74269    322.307        0.0133        -0.026      10

VASP's OSZICAR for S51, on the final 5×3×3 k-mesh:
       N       E                     dE             d eps       ncg     rms          rms(c)
DAV:   1    -0.229244388873E+03   -0.22924E+03   -0.62643E+00  8144   0.371E+01    0.464E+00
DAV:   2    -0.228721851466E+03    0.52254E+00   -0.13704E+00  8232   0.264E+01    0.124E+00
DAV:   3    -0.228744256734E+03   -0.22405E-01   -0.44343E-01  8648   0.566E+00    0.109E+00
DAV:   4    -0.228740977938E+03    0.32788E-02   -0.31872E-02  8480   0.229E+00    0.834E-01
DAV:   5    -0.228743123838E+03   -0.21459E-02   -0.73995E-03  8648   0.137E+00    0.249E-01
DAV:   6    -0.228741996180E+03    0.11277E-02   -0.41803E-03  8264   0.121E+00    0.787E-02
DAV:   7    -0.228741981836E+03    0.14345E-04   -0.11371E-03  8464   0.250E-01    0.369E-02
DAV:   8    -0.228741987901E+03   -0.60656E-05   -0.88559E-05  7000   0.170E-01    0.295E-02
DAV:   9    -0.228741956692E+03    0.31210E-04   -0.79082E-05  6608   0.105E-01    0.102E-02
DAV:  10    -0.228741963905E+03   -0.72136E-05   -0.36290E-06  3680   0.455E-02    0.365E-03
DAV:  11    -0.228741960618E+03    0.32869E-05   -0.26069E-06  3680   0.550E-02
   1 F= -.22874196E+03 E0= -.22874196E+03  d E =-.329520E-25

S106, as DFT relaxed it:
P1; a 5.318, b 8.052, c 8.333, α 74.0, β 83.8, γ 70.7
Mg 0.390 0.700 0.476
Mg 0.814 0.922 0.501
Mg 0.622 0.249 0.690
Mg 0.048 0.463 0.503
Mg 0.226 0.113 0.408
Sb 0.239 0.990 0.774
Sb 0.622 0.371 0.209
Sb 0.787 0.781 0.202
Sb 0.192 0.534 0.853
S 0.749 0.607 0.749
S 0.404 0.207 0.980
O 0.166 0.882 0.600
O 0.997 0.222 0.637
O 0.335 0.480 0.634
O 0.530 0.055 0.635
O 0.052 0.731 0.367
O 0.530 0.907 0.351
O 0.305 0.347 0.339
O 0.703 0.552 0.345
O 0.868 0.148 0.332
Mg has 4 to 6 S/O at 1.94–2.74 Å; Sb has 3 S/O at 1.93–2.46 Å.

The relaxation of S106 on the coarser k-mesh, printed by the script:
step   energy/eV  volume/Å³  force/(eV/Å)  pressure/GPa  cycles
   1  -228.67818    324.273        0.6655         1.069      12
   2  -228.66104    330.785         0.651         0.484      13
   3  -228.70413    322.958        0.1785          0.35      12
   4  -228.67973    325.625        0.4991        -0.777      14
   5   -228.7038    322.781        0.0926         0.121      12
   6  -228.71196    324.723        0.0825        -0.053      12
   7   -228.7152    323.865        0.0219         0.092      11
   8  -228.71509    323.896        0.0352         0.026      12
   9  -228.71558    323.769        0.0063         0.078      10

VASP's OSZICAR for S106, on the final 5×3×3 k-mesh:
       N       E                     dE             d eps       ncg     rms          rms(c)
DAV:   1    -0.229207814804E+03   -0.22921E+03   -0.61692E+00  8224   0.360E+01    0.455E+00
DAV:   2    -0.228698120869E+03    0.50969E+00   -0.13443E+00  8280   0.260E+01    0.124E+00
DAV:   3    -0.228719874563E+03   -0.21754E-01   -0.46260E-01  8648   0.602E+00    0.110E+00
DAV:   4    -0.228715451906E+03    0.44227E-02   -0.33590E-02  8288   0.242E+00    0.831E-01
DAV:   5    -0.228716985080E+03   -0.15332E-02   -0.78219E-03  8648   0.165E+00    0.228E-01
DAV:   6    -0.228716152476E+03    0.83260E-03   -0.54778E-03  8600   0.137E+00    0.768E-02
DAV:   7    -0.228716113589E+03    0.38887E-04   -0.98355E-04  8448   0.260E-01    0.408E-02
DAV:   8    -0.228716123209E+03   -0.96203E-05   -0.77667E-05  6992   0.160E-01    0.366E-02
DAV:   9    -0.228716083617E+03    0.39592E-04   -0.10891E-04  6920   0.111E-01    0.125E-02
DAV:  10    -0.228716086967E+03   -0.33506E-05   -0.52857E-06  3728   0.530E-02
   1 F= -.22871609E+03 E0= -.22871609E+03  d E =-.145222E-16

S244, as DFT relaxed it:
P1; a 5.316, b 9.453, c 13.005, α 91.0, β 100.3, γ 105.1
Mg 0.246 0.704 0.327
Mg 0.868 0.944 0.388
Mg 0.045 0.111 0.593
Mg 0.657 0.195 0.704
Mg 0.428 0.942 0.538
Mg 0.242 0.194 0.825
Mg 0.870 0.448 0.868
Mg 0.040 0.621 0.081
Mg 0.655 0.694 0.199
Mg 0.439 0.453 0.002
Sb 0.399 0.998 0.182
Sb 0.018 0.878 0.742
Sb 0.807 0.681 0.491
Sb 0.499 0.214 0.422
Sb 0.289 0.480 0.690
Sb 0.924 0.378 0.250
Sb 0.825 0.203 0.992
Sb 0.511 0.731 0.912
S 0.199 0.948 0.930
S 0.943 0.970 0.206
S 0.128 0.449 0.433
S 0.345 0.418 0.185
O 0.329 0.282 0.679
O 0.184 0.090 0.465
O 0.311 0.981 0.671
O 0.138 0.792 0.447
O 0.917 0.065 0.733
O 0.691 0.156 0.552
O 0.543 0.029 0.344
O 0.765 0.879 0.536
O 0.631 0.724 0.353
O 0.339 0.782 0.178
O 0.186 0.603 0.949
O 0.139 0.296 0.933
O 0.947 0.406 0.730
O 0.936 0.586 0.225
O 0.688 0.670 0.043
O 0.529 0.527 0.840
O 0.788 0.404 0.024
O 0.627 0.227 0.853
Mg has 5 or 6 S/O at 1.93–2.78 Å; Sb has 3 S/O at 1.94–2.47 Å.

The relaxation of S244 on the coarser k-mesh, printed by the script:
step   energy/eV  volume/Å³  force/(eV/Å)  pressure/GPa  cycles
   1  -457.21433    622.069        0.6872         1.193      11
   2  -457.19246    610.432         0.699         1.866      11
   3  -457.28389    620.962        0.1034          0.12      13
   4  -457.28566    619.498        0.0333         0.084      11

VASP's OSZICAR for S244, on the final 5×3×2 k-mesh:
       N       E                     dE             d eps       ncg     rms          rms(c)
DAV:   1    -0.466635189961E+03   -0.46664E+03   -0.58632E+01 11192   0.776E+01    0.183E+01
DAV:   2    -0.456935467849E+03    0.96997E+01   -0.22387E+01 11144   0.674E+01    0.418E+00
DAV:   3    -0.457381479240E+03   -0.44601E+00   -0.73950E+00 11704   0.140E+01    0.321E+00
DAV:   4    -0.457285150469E+03    0.96329E-01   -0.57901E-01 11000   0.862E+00    0.148E+00
DAV:   5    -0.457285684041E+03   -0.53357E-03   -0.86935E-02 11728   0.274E+00    0.712E-01
DAV:   6    -0.457285864677E+03   -0.18064E-03   -0.35049E-02 11624   0.208E+00    0.206E-01
DAV:   7    -0.457286005868E+03   -0.14119E-03   -0.58663E-03 11120   0.672E-01    0.106E-01
DAV:   8    -0.457285950326E+03    0.55541E-04   -0.60964E-04 11088   0.292E-01    0.629E-02
DAV:   9    -0.457285916285E+03    0.34041E-04   -0.40793E-04  9840   0.187E-01    0.229E-02
DAV:  10    -0.457285907464E+03    0.88219E-05   -0.15791E-05  5128   0.899E-02
   1 F= -.45728591E+03 E0= -.45728591E+03  d E =-.142667E-12

Mg4Sb2O9, as DFT relaxed it:
P-3c1; a 5.152, b 5.152, c 13.904, α 90.0, β 90.0, γ 120.0
Mg 4d 0.333 0.667 0.983
Mg 4d 0.333 0.667 0.187
Sb 4c 0.000 0.000 0.356
O 6f 0.000 0.287 0.750
O 12g 0.675 0.646 0.415
Mg has 6 O at 2.04–2.14 Å; Sb has 6 O at 1.93–2.09 Å.

The relaxation of Mg4Sb2O9 on the coarser k-mesh, printed by the script:
step   energy/eV  volume/Å³  force/(eV/Å)  pressure/GPa  cycles
   1   -310.4341    324.062        0.0535        -2.057      11
   2  -310.46278    319.604        0.0099          0.09      11

VASP's OSZICAR for Mg4Sb2O9, on the final 5×5×2 k-mesh:
       N       E                     dE             d eps       ncg     rms          rms(c)
DAV:   1    -0.310571869096E+03   -0.31057E+03   -0.55467E+00  4448   0.372E+01    0.261E+00
DAV:   2    -0.310474682841E+03    0.97186E-01   -0.75924E-01  5008   0.137E+01    0.126E+00
DAV:   3    -0.310472887459E+03    0.17954E-02   -0.16899E-01  5120   0.558E+00    0.107E+00
DAV:   4    -0.310474929890E+03   -0.20424E-02   -0.21869E-02  4760   0.116E+00    0.126E+00
DAV:   5    -0.310475154937E+03   -0.22505E-03   -0.71178E-03  4960   0.187E+00    0.161E+00
DAV:   6    -0.310492672660E+03   -0.17518E-01   -0.31911E-02  4864   0.172E+00    0.380E+00
DAV:   7    -0.310473151398E+03    0.19521E-01   -0.57892E-02  4960   0.247E+00    0.278E-01
DAV:   8    -0.310477458654E+03   -0.43073E-02   -0.42557E-02  5088   0.194E+00    0.170E+00
DAV:   9    -0.310473413111E+03    0.40455E-02   -0.11644E-02  4984   0.102E+00    0.324E-01
DAV:  10    -0.310473451879E+03   -0.38769E-04   -0.13111E-03  4720   0.250E-01    0.339E-01
DAV:  11    -0.310473221852E+03    0.23003E-03   -0.82807E-04  4552   0.264E-01    0.626E-02
DAV:  12    -0.310473243183E+03   -0.21331E-04   -0.15155E-04  3688   0.931E-02    0.108E-01
DAV:  13    -0.310473235192E+03    0.79915E-05   -0.77885E-06  2312   0.565E-02
   1 F= -.31047324E+03 E0= -.31047324E+03  d E =-.752141E-32

MgSb2O6, as DFT relaxed it:
P42/mnm; a 4.655, b 4.655, c 9.259, α 90.0, β 90.0, γ 90.0
Mg 2a 0.000 0.000 0.000
Sb 4e 0.500 0.500 0.832
O 8j 0.698 0.698 0.671
O 4f 0.309 0.309 0.000
Mg has 6 O at 2.04–2.05 Å; Sb has 6 O at 1.98–2.00 Å.

The relaxation of MgSb2O6 on the coarser k-mesh, printed by the script:
step   energy/eV  volume/Å³  force/(eV/Å)  pressure/GPa  cycles
   1  -214.80213    202.717        0.0466         -1.78      18
   2  -214.81397     200.67        0.0072         0.046       9

VASP's OSZICAR for MgSb2O6, on the final 5×5×3 k-mesh:
       N       E                     dE             d eps       ncg     rms          rms(c)
DAV:   1    -0.214836893324E+03   -0.21484E+03   -0.36603E+00  4120   0.289E+01    0.239E+00
DAV:   2    -0.214814618842E+03    0.22274E-01   -0.37110E-01  4376   0.127E+01    0.104E+00
DAV:   3    -0.214814818485E+03   -0.19964E-03   -0.68538E-02  4416   0.505E+00    0.734E-01
DAV:   4    -0.214815429425E+03   -0.61094E-03   -0.66703E-03  4168   0.947E-01    0.830E-01
DAV:   5    -0.214817544516E+03   -0.21151E-02   -0.27817E-03  4352   0.184E+00    0.362E-01
DAV:   6    -0.214815172137E+03    0.23724E-02   -0.80128E-03  4072   0.238E+00    0.540E-01
DAV:   7    -0.214815310129E+03   -0.13799E-03   -0.10022E-03  4208   0.270E-01    0.454E-01
DAV:   8    -0.214815308765E+03    0.13643E-05   -0.32442E-05  2944   0.776E-02
   1 F= -.21481531E+03 E0= -.21481531E+03  d E =-.119090E-11

Sb2O3, as DFT relaxed it:
Fd-3m (origin choice 1); a 11.103, b 11.103, c 11.103, α 90.0, β 90.0, γ 90.0
Sb 32e 0.134 0.366 0.134
O 48f 0.312 0.000 0.500
Sb has 3 O at 1.99 Å.

The relaxation of Sb2O3 on the coarser k-mesh, printed by the script:
step   energy/eV  volume/Å³  force/(eV/Å)  pressure/GPa  cycles
   1  -300.32886    376.588        0.0124         -1.72      21
   2  -300.39897    369.106        0.0054        -1.445      11
   3  -300.51516    350.725        0.0081        -0.575      14
   4  -300.52911     339.68        0.0449         0.238      11
   5  -300.53051    342.171        0.0068        -0.036      15

VASP's OSZICAR for Sb2O3, on the final 4×4×4 k-mesh:
       N       E                     dE             d eps       ncg     rms          rms(c)
DAV:   1    -0.302245260017E+03   -0.30225E+03   -0.19527E+01  3872   0.654E+01    0.851E+00
DAV:   2    -0.300494542441E+03    0.17507E+01   -0.39986E+00  3896   0.386E+01    0.254E+00
DAV:   3    -0.300545802471E+03   -0.51260E-01   -0.91524E-01  3840   0.581E+00    0.124E+00
DAV:   4    -0.300534896804E+03    0.10906E-01   -0.79680E-02  3648   0.540E+00    0.399E-01
DAV:   5    -0.300531848951E+03    0.30479E-02   -0.19299E-02  3912   0.170E+00    0.162E-01
DAV:   6    -0.300531989671E+03   -0.14072E-03   -0.24223E-03  3352   0.948E-01    0.964E-02
DAV:   7    -0.300532016995E+03   -0.27323E-04   -0.56637E-04  3568   0.279E-01    0.244E-02
DAV:   8    -0.300532000221E+03    0.16773E-04   -0.79068E-05  2408   0.150E-01    0.134E-02
DAV:   9    -0.300532000969E+03   -0.74785E-06   -0.58901E-05  2240   0.681E-02
   1 F= -.30053200E+03 E0= -.30053200E+03  d E =-.747480E-22

MgS, as DFT relaxed it:
Fm-3m; a 5.181, b 5.181, c 5.181, α 90.0, β 90.0, γ 90.0
Mg 4a 0.000 0.000 0.000
S 4b 0.500 0.000 0.000
Mg has 6 S at 2.59 Å.

The relaxation of MgS on the coarser k-mesh, printed by the script:
step  energy/eV  volume/Å³  force/(eV/Å)  pressure/GPa  cycles
   1   -15.2587     35.331             0        -1.212       8
   2  -15.26082     34.629             0         0.406       8
   3  -15.26097     34.769             0          0.08       8

VASP's OSZICAR for MgS, on the final 8×8×8 k-mesh:
       N       E                     dE             d eps       ncg     rms          rms(c)
DAV:   1    -0.152637181358E+02   -0.15264E+02   -0.43742E-01  2112   0.144E+00    0.901E-01
DAV:   2    -0.152634022392E+02    0.31590E-03   -0.62963E-03  2512   0.221E-01    0.610E-01
DAV:   3    -0.152630883159E+02    0.31392E-03   -0.26822E-03  2544   0.101E-01    0.840E-02
DAV:   4    -0.152630451655E+02    0.43150E-04   -0.27407E-04  2400   0.326E-02    0.398E-02
DAV:   5    -0.152630373225E+02    0.78429E-05   -0.15108E-05  2512   0.139E-02    0.226E-02
DAV:   6    -0.152630410168E+02   -0.36943E-05   -0.42501E-07  2368   0.163E-03    0.414E-03
DAV:   7    -0.152630417792E+02   -0.76238E-06   -0.70820E-08  1552   0.472E-04    0.271E-04
DAV:   8    -0.152630416968E+02    0.82364E-07   -0.23375E-09  1472   0.160E-04
   1 F= -.15263042E+02 E0= -.15263042E+02  d E =-.197854E-31

Sb2S2O, as DFT relaxed it:
P-1; a 5.857, b 8.141, c 10.737, α 101.0, β 103.2, γ 110.3
Sb 2i 0.330 0.352 0.092
Sb 2i 0.368 0.873 0.141
Sb 2i 0.987 0.340 0.370
Sb 2i 0.965 0.832 0.368
S 2i 0.771 0.478 0.088
S 2i 0.772 0.952 0.089
S 2i 0.493 0.808 0.703
S 2i 0.511 0.290 0.694
O 2i 0.929 0.587 0.429
O 2i 0.968 0.102 0.432
Sb has 3 or 4 S/O at 2.02–2.66 Å.

The relaxation of Sb2S2O on the coarser k-mesh, printed by the script:
step   energy/eV  volume/Å³  force/(eV/Å)  pressure/GPa  cycles
   1  -302.14002    477.083        0.1007         -1.07      12
   2  -302.20358    467.592        0.0996        -0.809      11
   3  -302.26556    453.886        0.0792        -0.264      12
   4  -302.27485    442.319        0.0438         0.159      12
   5  -302.27774    445.041        0.0125         0.083      12
   6  -302.27774    446.744        0.0123         0.035      12

VASP's OSZICAR for Sb2S2O, on the final 5×3×3 k-mesh:
       N       E                     dE             d eps       ncg     rms          rms(c)
DAV:   1    -0.302262444827E+03   -0.30226E+03   -0.52046E+00 10048   0.263E+01    0.257E+00
DAV:   2    -0.302263817127E+03   -0.13723E-02   -0.91179E-01 10760   0.162E+01    0.195E+00
DAV:   3    -0.302274175237E+03   -0.10358E-01   -0.24298E-01 10928   0.877E+00    0.108E+00
DAV:   4    -0.302270915539E+03    0.32597E-02   -0.80175E-02 10424   0.416E+00    0.803E-01
DAV:   5    -0.302272712383E+03   -0.17968E-02   -0.26667E-02 11152   0.175E+00    0.262E-01
DAV:   6    -0.302272488497E+03    0.22389E-03   -0.50879E-03 11000   0.985E-01    0.206E-01
DAV:   7    -0.302272696269E+03   -0.20777E-03   -0.17770E-03 11128   0.429E-01    0.154E-01
DAV:   8    -0.302272505158E+03    0.19111E-03   -0.21674E-04 10040   0.302E-01    0.101E-01
DAV:   9    -0.302272486421E+03    0.18737E-04   -0.46385E-04  8344   0.169E-01    0.352E-02
DAV:  10    -0.302272466311E+03    0.20110E-04   -0.22584E-05  5880   0.858E-02    0.201E-02
DAV:  11    -0.302272461755E+03    0.45558E-05   -0.63084E-06  4672   0.723E-02
   1 F= -.30227246E+03 E0= -.30227246E+03  d E =-.279049E-18
